# Phonons of TlSbO3 in DFT: K4TlSb6AuO18

Calculated with VASP (r²SCAN+rVV10) and phonopy.

## The displacements

| Run | Atom | Displacement (Å) | Energy above the undisplaced cell (meV) | Restoring force over displacement (eV/Å²) | Electronic steps |
| --- | --- | --- | --- | --- | --- |
| 1 | O 1 | −0.0149 0.0029 0.0131 | 10.64 | 18.112 | 17 |
| 2 | O 1 | −0.0050 0.0143 −0.0131 | 7.79 | 4.659 | 16 |
| 3 | O 1 | −0.0099 −0.0114 −0.0131 | 9.93 | 18.898 | 14 |
| 4 | Sb 43 | −0.0149 0.0029 0.0131 | 13.83 | 35.142 | 13 |
| 5 | Tl 57 | −0.0149 0.0029 0.0131 | 8.11 | 3.412 | 13 |
| 6 | O 1 | 0.0149 −0.0029 −0.0131 | 10.09 | 19.509 | 12 |
| 7 | O 1 | 0.0050 −0.0143 0.0131 | 7.45 | 4.735 | 12 |
| 8 | O 1 | 0.0099 0.0114 0.0131 | 10.71 | 17.511 | 14 |
| 9 | Sb 43 | 0.0149 −0.0029 −0.0131 | 13.53 | 34.881 | 14 |
| 10 | Tl 57 | 0.0149 −0.0029 −0.0131 | 6.59 | 3.398 | 17 |

## The run that the report quotes

```
DAV:   8    -0.143229225175E+04   -0.13193E-03   -0.10633E-03  1584   0.397E-01    0.100E-01
DAV:   9    -0.143229226673E+04   -0.14979E-04   -0.42441E-04  1464   0.208E-01    0.532E-02
DAV:  10    -0.143229228639E+04   -0.19661E-04   -0.11725E-04  1152   0.129E-01    0.338E-02
DAV:  11    -0.143229228039E+04    0.60006E-05   -0.43494E-05   928   0.878E-02    0.174E-02
DAV:  12    -0.143229228409E+04   -0.36929E-05   -0.16562E-05   792   0.523E-02    0.150E-02
DAV:  13    -0.143229228011E+04    0.39702E-05   -0.65059E-06   640   0.522E-02    0.584E-03
DAV:  14    -0.143229228054E+04   -0.42382E-06   -0.37956E-06   640   0.299E-02
   1 F= -.14322923E+04 E0= -.14322923E+04  d E =-.202352-100
```

```
  FREE ENERGIE OF THE ION-ELECTRON SYSTEM (eV)
  ---------------------------------------------------
  free  energy   TOTEN  =     -1432.29228054 eV

  energy  without entropy=    -1432.29228054  energy(sigma->0) =    -1432.29228054
 POSITION                                       TOTAL-FORCE (eV/Angst)
 -----------------------------------------------------------------------------------
    -12.30865     -0.22097     -2.41054         0.002440     -0.024617     -0.017573
     -4.31440      4.39451     -2.41054         0.009590     -0.025304     -0.018554
     -9.64390      4.39451     -2.41054        -0.001128     -0.025375     -0.014975
     -6.97915      2.85602     -9.45253         0.046065     -0.049702     -0.076493
    -12.30865      2.85602     -9.45253        -0.022194     -0.019647     -0.011335
     -1.64966     -0.22097     -2.41054         0.005933     -0.023643     -0.015306
     -6.97915     -0.22097     -2.41054         0.006347     -0.021868     -0.015400
     -9.64280      1.75883     -9.45253         0.162366      0.004688     -0.139912
     -9.64280      7.91280     -2.41054         0.011064      0.016004     -0.013173
     -4.31331     -1.31816     -2.41054         0.024246      0.016154     -0.019463
     -9.64280     -1.31816     -2.41054         0.012346      0.018929     -0.012072
     -6.97806     -2.85665     -9.45253         0.021062      0.015288     -0.018512
     -6.97806      3.29732     -2.41054         0.017549      0.015762     -0.017136
    -12.30755      3.29732     -2.41054         0.008032      0.017982     -0.026281
     -7.36078      0.00063     -9.45253         0.002454      0.006060     -0.051879
     -7.36078      6.15461     -2.41054        -0.032042      0.004470     -0.017460
     -4.69603      4.61611     -9.45253        -0.019140      0.008946     -0.018262
     -7.36078     -3.07635     -2.41054        -0.025551      0.033436     -0.014913
    -12.69028     -3.07635     -2.41054        -0.023378      0.006765     -0.014672
     -4.69603      1.53913     -2.41054        -0.022924      0.005884     -0.016391
    -10.02553      1.53913     -2.41054        -0.027172      0.011664     -0.017568
     -3.67984      0.22097      2.41054        -0.016811      0.020115      0.002671
     -9.00934      0.22097      2.41054        -0.007231      0.023121      0.016975
     -6.34459     -1.31753     -4.63145        -0.001619      0.025202      0.012766
    -11.67409     -1.31753     -4.63145        -0.007479      0.026181      0.014893
     -3.67984      3.29795     -4.63145         0.000954      0.031363      0.014128
     -9.00934      3.29795     -4.63145        -0.010020      0.026765      0.018000
    -14.33884      3.29795     -4.63145         0.161687      0.023700     -0.128338
     -3.29821      6.15334     -4.63145         0.041480     -0.040315     -0.037023
     -8.62771      6.15334     -4.63145         0.020158     -0.012414      0.011403
    -11.29246     -1.53913      2.41054         0.022425     -0.031278      0.012477
     -8.62771     -3.07762     -4.63145         0.025655     -0.005746      0.013594
     -8.62771      3.07635      2.41054         0.022841     -0.006859      0.017341
     -5.96296      1.53786     -4.63145         0.028298     -0.008322      0.017805
    -11.29246      1.53786     -4.63145         0.017751     -0.001180      0.015115
     -9.01044      5.93364      2.41054        -0.020178     -0.007984      0.011529
     -6.34569      4.39515     -4.63145        -0.016237     -0.018312      0.014019
    -11.67519      4.39515     -4.63145        -0.042424     -0.021087      0.018314
     -6.34569     -4.83582     -4.63145         0.041801     -0.026898     -0.022399
     -6.34569      1.31816      2.41054        -0.026461     -0.017676      0.018232
     -3.68094     -0.22033     -4.63145        -0.015630     -0.020130      0.012972
     -9.01044     -0.22033     -4.63145        -0.021822     -0.015922      0.019165
     -7.97939      1.53563    -10.57889        -0.590696      0.109544      0.366666
     -7.99425      7.69247     -3.52382         0.008474      0.014181     -0.008447
     -2.66475     -1.53849     -3.52382         0.011958      0.018122     -0.000847
     -7.99425     -1.53849     -3.52382        -0.000653     -0.017424      0.004893
    -13.32375     -1.53849     -3.52382         0.005045     -0.019286     -0.004662
     -5.32950      3.07699     -3.52382         0.000167     -0.004681      0.002659
    -10.65900      3.07699     -3.52382         0.020266      0.000227      0.002290
     -2.66475      4.61548     -3.51817        -0.013996     -0.013543      0.035930
     -7.99425      4.61548     -3.51817         0.012335      0.009385      0.001468
    -13.32375      4.61548     -3.51817         0.060644      0.085641      0.076926
     -7.99425     -4.61548     -3.51817         0.112879     -0.101663      0.067578
     -7.99425      1.53849      3.52382         0.006767     -0.001554      0.012241
     -5.32950     -0.00000     -3.51817        -0.006042     -0.005897      0.001398
    -10.65900     -0.00000     -3.51817         0.001738     -0.004456      0.000042
     -5.32950      6.15398     -6.15229        -0.007211      0.004918     -0.057094
     -7.99425     -1.53849      0.88970         0.003380      0.002913     -0.061065
     -5.32950     -3.07699     -6.15229        -0.009588      0.002093     -0.057876
     -5.32950      3.07699      0.88970         0.002550     -0.000767     -0.059039
    -10.65900      3.07699      0.88970         0.000586     -0.000476     -0.057849
     -7.99425      1.53849     -6.15229        -0.000602     -0.000735     -0.066483
    -13.32375      1.53849     -6.15229         0.017804     -0.021688     -0.082036
     -5.32950     -0.00000     -7.93169        -0.002192     -0.003222      0.064325
    -10.65899     -0.00000     -7.93169         0.015046      0.022876      0.037031
    -10.65899      6.15397     -0.88970         0.000958      0.001192      0.055867
     -7.99424      4.61548     -7.93169        -0.007895     -0.008003      0.052441
    -10.65899     -3.07699     -0.88970         0.003616     -0.002241      0.049971
     -2.66475      1.53849     -0.88970        -0.000101      0.000532      0.059836
     -7.99424      1.53849     -0.88970         0.001659     -0.000190      0.057525
 -----------------------------------------------------------------------------------
    total drift:                               -0.014923      0.002289      0.005740
```

## Frequencies at the wave vectors that the supercell holds, in THz

(0.429, −0.286, 0.143): 0.93 1.35 1.61 1.72 2.03 2.11 2.56 2.90 3.80 4.90 5.92 6.37 7.41 7.53 7.92 8.71 9.57 10.57 14.71 15.33 15.70 15.90 16.28 16.94 17.58 18.39 19.12 19.44 19.64 19.86

Further known sources of error: the electrons' incomplete convergence.
